# Phonons of AlCuCl4 in DFT: Al3Co2Cu9B2P2Cl36

Calculated with VASP (r²SCAN+rVV10) and phonopy.

## The displacements

| Run | Atom | Displacement (Å) | Energy above the undisplaced cell (meV) | Restoring force over displacement (eV/Å²) | Electronic steps |
| --- | --- | --- | --- | --- | --- |
| 1 | Al 1 | 0.0084 0.0084 0.0160 | 3.09 | 15.318 | 12 |
| 2 | Cl 9 | 0.0200 0.0000 0.0000 | 1.29 | 6.323 | 12 |
| 3 | Cl 9 | 0.0000 0.0200 0.0000 | 1.56 | 7.304 | 12 |
| 4 | Cl 9 | 0.0084 0.0084 0.0160 | 0.90 | 4.108 | 12 |
| 5 | Cu 41 | 0.0084 0.0084 0.0160 | 0.56 | 2.799 | 12 |
| 6 | Al 1 | −0.0084 −0.0084 −0.0160 | 3.21 | 16.239 | 12 |
| 7 | Cl 9 | −0.0200 0.0000 0.0000 | 1.22 | 6.267 | 12 |
| 8 | Cl 9 | 0.0000 −0.0200 0.0000 | 1.38 | 7.471 | 12 |
| 9 | Cl 9 | −0.0084 −0.0084 −0.0160 | 0.73 | 4.146 | 12 |
| 10 | Cu 41 | −0.0084 −0.0084 −0.0160 | 0.60 | 3.065 | 12 |

## The run that the report quotes

```
DAV:   6    -0.389967724046E+03   -0.51058E-03   -0.13536E-02   696   0.523E-01    0.139E-01
DAV:   7    -0.389967768758E+03   -0.44712E-04   -0.19186E-03   624   0.257E-01    0.868E-02
DAV:   8    -0.389967863443E+03   -0.94684E-04   -0.54110E-04   768   0.113E-01    0.488E-02
DAV:   9    -0.389967898617E+03   -0.35174E-04   -0.91278E-05   616   0.705E-02    0.295E-02
DAV:  10    -0.389967909689E+03   -0.11072E-04   -0.38439E-05   472   0.634E-02    0.961E-03
DAV:  11    -0.389967918640E+03   -0.89503E-05   -0.19045E-05   488   0.172E-02    0.688E-03
DAV:  12    -0.389967917902E+03    0.73777E-06   -0.18050E-06   280   0.106E-02
   1 F= -.38996792E+03 E0= -.38996792E+03  d E =-.115694E-23
```

```
  FREE ENERGIE OF THE ION-ELECTRON SYSTEM (eV)
  ---------------------------------------------------
  free  energy   TOTEN  =      -389.96791790 eV

  energy  without entropy=     -389.96791790  energy(sigma->0) =     -389.96791790
 POSITION                                       TOTAL-FORCE (eV/Angst)
 -----------------------------------------------------------------------------------
      2.63094     10.54908      2.49407         0.149463      0.138758      0.253195
      7.91814     10.55752      2.51012        -0.004302      0.002016      0.003463
      2.63938      5.27876      2.51012        -0.000163     -0.006669      0.006347
      7.91814      5.27876      2.51012        -0.001088     -0.001660      0.004021
     10.55752     13.19690      7.53036         0.005064     -0.003709     -0.007754
      5.27876     13.19690      7.53036        -0.006058     -0.002345     -0.010354
     10.55752      7.91814      7.53036         0.003216      0.002658     -0.002824
      5.27876      7.91814      7.53036        -0.004244      0.001368     -0.005502
     14.61288     14.48099      8.74905        -0.002062     -0.001534      0.001999
      9.33412     14.48099      8.74905        -0.007351      0.000184      0.003887
     14.61288      9.20223      8.74905        -0.002265     -0.002760      0.000074
      9.33412      9.20223      8.74905        -0.003601     -0.001925     -0.000155
     11.78092     11.91280      8.74905         0.002689      0.003063      0.000539
      6.50216     11.91280      8.74905         0.005744      0.003490      0.004872
     11.78092      6.63404      8.74905         0.003079      0.001844      0.000100
      6.50216      6.63404      8.74905         0.004470      0.000986      0.000633
      3.92347      4.05536      3.72881        -0.002970      0.000293     -0.003039
      9.20223      4.05536      3.72881        -0.002830     -0.002118     -0.001620
      3.92347      9.33412      3.72881        -0.065241      0.039162     -0.059336
      9.20223      9.33412      3.72881        -0.001284     -0.003241     -0.001321
      4.05536     11.91280      6.31166         0.000821      0.004736      0.004147
      9.33412     11.91280      6.31166        -0.003266      0.003479      0.002528
      4.05536      6.63404      6.31166        -0.001003      0.001789      0.003699
      9.33412      6.63404      6.31166        -0.003407      0.001896      0.000668
     11.78092      3.92347      6.31166         0.001016     -0.002602      0.003263
      6.50216      3.92347      6.31166         0.003132     -0.002187      0.002053
     11.78092      9.20223      6.31166         0.000413     -0.004267      0.002545
      6.50216      9.20223      6.31166         0.003076     -0.003063      0.001702
      3.92347      1.22340      1.29143        -0.015048     -0.007279     -0.005375
      9.20223      1.22340      1.29143        -0.001270      0.002478     -0.000316
      3.92347      6.50216      1.29143        -0.003217      0.007354     -0.002751
      9.20223      6.50216      1.29143        -0.001412      0.004066     -0.001236
      1.35528      4.05536      1.29143         0.002643     -0.001807     -0.000712
      6.63404      4.05536      1.29143         0.002592     -0.002670      0.000089
      1.35528      9.33412      1.29143        -0.125617     -0.113317     -0.114191
      6.63404      9.33412      1.29143         0.003468     -0.003604     -0.000532
     11.91280     11.78092      3.72881         0.047465     -0.048159     -0.056830
      6.63404     11.78092      3.72881         0.003719      0.002162     -0.001596
     11.91280      6.50216      3.72881         0.000977      0.002458     -0.002627
      6.63404      6.50216      3.72881         0.003003      0.002598     -0.001650
      2.63938      2.63938      0.00000         0.001642      0.000082      0.000849
      7.91814      2.63938      0.00000        -0.000430      0.000412     -0.000702
      2.63938      7.91814      0.00000         0.009556     -0.011891     -0.010295
      7.91814      7.91814      0.00000        -0.001368      0.000074      0.000174
      2.63938      2.63938      5.02024        -0.002614     -0.005709     -0.005193
      7.91814      2.63938      5.02024         0.000233     -0.000737     -0.000832
      2.63938      7.91814      5.02024         0.005342      0.006287     -0.004354
      7.91814      7.91814      5.02024        -0.000714     -0.000438      0.000247
 -----------------------------------------------------------------------------------
    total drift:                                0.000720      0.000577     -0.000754
```

## Frequencies at the wave vectors that the supercell holds, in THz

(0.000, 0.500, 0.500): 1.24 1.24 1.40 1.50 1.55 1.71 1.97 2.04 2.26 2.32 2.60 2.64 2.72 2.96 3.40 3.89 4.87 4.89 4.91 4.98 5.97 6.01 6.14 6.42 6.58 6.85 7.26 7.47 10.33 10.33 14.14 14.21 14.22 14.87 15.21 15.21

(0.500, 0.500, 0.000): 1.33 1.33 1.34 1.75 1.84 1.89 1.89 2.00 2.16 2.32 2.32 2.35 2.45 3.21 3.30 3.30 4.88 4.92 4.99 4.99 6.00 6.00 6.31 6.41 6.41 6.50 7.46 7.71 10.35 10.35 14.33 14.33 14.36 14.83 14.88 15.22

Further known sources of error: the phonons' missing dipole–dipole term.
